# More states and competing phases in DFT: KRbV3AgO9

DFT here is VASP in r²SCAN+rVV10.

KVO3, as DFT relaxed it:
Pbcm; a 5.114, b 10.578, c 5.612, α 90.0, β 90.0, γ 90.0
K 4d 0.062 0.896 0.750
V 4d 0.472 0.159 0.750
O 4d 0.399 0.518 0.750
O 4d 0.850 0.649 0.750
O 4c 0.587 0.250 0.000
K has 8 O at 2.69–3.05 Å; V has 4 O at 1.64–1.80 Å.

The relaxation of KVO3 on the coarser k-mesh, printed by the script:
step   energy/eV  volume/Å³  force/(eV/Å)  pressure/GPa  cycles
   1  -216.53101    313.256        0.6052        -2.614      12
   2  -216.55846    307.031        0.5983        -2.013      12
   3  -216.58873     301.54        0.0584         0.269      12
   4  -216.59528    303.943        0.1029           0.2      14
   5  -216.59737    303.601         0.007        -0.043      12

VASP's OSZICAR for KVO3, on the final 5×4×2 k-mesh:
       N       E                     dE             d eps       ncg     rms          rms(c)
DAV:   1    -0.217160517355E+03   -0.21716E+03   -0.38063E+00  6968   0.267E+01    0.589E+00
DAV:   2    -0.217344032712E+03   -0.18352E+00   -0.20704E+00  7240   0.354E+01    0.749E+00
DAV:   3    -0.216592611677E+03    0.75142E+00   -0.55094E-01  7064   0.220E+01    0.104E+00
DAV:   4    -0.216597736405E+03   -0.51247E-02   -0.10742E-01  7544   0.240E+00    0.377E-01
DAV:   5    -0.216597935526E+03   -0.19912E-03   -0.56964E-03  7544   0.712E-01    0.203E-01
DAV:   6    -0.216597802744E+03    0.13278E-03   -0.10986E-03  7408   0.432E-01    0.839E-02
DAV:   7    -0.216597790716E+03    0.12028E-04   -0.17427E-04  6392   0.127E-01    0.337E-02
DAV:   8    -0.216597784354E+03    0.63614E-05   -0.35281E-05  5024   0.103E-01    0.127E-02
DAV:   9    -0.216597783506E+03    0.84834E-06   -0.43647E-06  3360   0.512E-02
   1 F= -.21659778E+03 E0= -.21659778E+03  d E =-.485146E-51

RbV3O8, as DFT relaxed it:
P21/m; a 4.974, b 8.330, c 7.771, α 90.0, β 96.1, γ 90.0
Rb 2e 0.057 0.250 0.933
V 4f 0.436 0.553 0.685
V 2e 0.074 0.250 0.423
O 4f 0.109 0.598 0.734
O 4f 0.437 0.567 0.169
O 2e 0.131 0.750 0.432
O 2e 0.579 0.750 0.757
O 4f 0.686 0.913 0.506
Rb has 10 O at 2.85–3.31 Å; V has 5 O at 1.59–1.98 Å, not counting any longer bonds.

The relaxation of RbV3O8 on the coarser k-mesh, printed by the script:
step   energy/eV  volume/Å³  force/(eV/Å)  pressure/GPa  cycles
   1  -280.48129     330.75        0.9612        -3.117      14
   2  -280.50758    324.171        0.9666        -2.641      25
   3  -280.57467    317.552        0.0892         0.503      24
   4  -280.58244    321.032        0.0477        -0.021      25
   5  -280.58333    320.113        0.0071         -0.02      30

VASP's OSZICAR for RbV3O8, on the final 5×3×3 k-mesh:
       N       E                     dE             d eps       ncg     rms          rms(c)
DAV:   1    -0.285870185660E+03   -0.28587E+03   -0.82304E+00  7444   0.597E+01    0.166E+01
DAV:   2    -0.287376026072E+03   -0.15058E+01   -0.15728E+01  7808   0.934E+01    0.253E+01
DAV:   3    -0.280757374987E+03    0.66187E+01   -0.46235E+00  7224   0.729E+01    0.390E+00
DAV:   4    -0.280684712209E+03    0.72663E-01   -0.11712E+00  7352   0.769E+00    0.319E+00
DAV:   5    -0.280591021212E+03    0.93691E-01   -0.14157E-01  7816   0.834E+00    0.111E+00
DAV:   6    -0.280585102872E+03    0.59183E-02   -0.35149E-02  8008   0.280E+00    0.504E-01
DAV:   7    -0.280584760132E+03    0.34274E-03   -0.75519E-03  8040   0.903E-01    0.590E-01
DAV:   8    -0.280584574074E+03    0.18606E-03   -0.22851E-03  8064   0.581E-01    0.485E-01
DAV:   9    -0.280584232947E+03    0.34113E-03   -0.21746E-03  8032   0.712E-01    0.148E-01
DAV:  10    -0.280584151803E+03    0.81144E-04   -0.14955E-03  8064   0.381E-01    0.120E-01
DAV:  11    -0.280584104728E+03    0.47075E-04   -0.29901E-04  8008   0.258E-01    0.122E-01
DAV:  12    -0.280584106755E+03   -0.20268E-05   -0.77968E-05  6816   0.714E-02    0.124E-01
DAV:  13    -0.280584107254E+03   -0.49876E-06   -0.31415E-05  4936   0.967E-02
   1 F= -.28058411E+03 E0= -.28058411E+03  d E =-.213524E-44

Rb3V5O14, as DFT relaxed it:
P31m; a 8.663, b 8.663, c 5.145, α 90.0, β 90.0, γ 120.0
Rb 3c 0.385 0.000 0.829
V 3c 0.230 0.230 0.326
V 2b 0.333 0.667 0.345
O 6d 0.540 0.831 0.458
O 3c 0.168 0.000 0.387
O 3c 0.255 0.255 0.018
O 2b 0.333 0.667 0.029
Rb has 11 O at 2.88–3.43 Å; V has 4 or 5 O at 1.60–1.91 Å, not counting any longer bonds.

The relaxation of Rb3V5O14 on the coarser k-mesh, printed by the script:
step   energy/eV  volume/Å³  force/(eV/Å)  pressure/GPa  cycles
   1  -264.14669    348.159        0.8315        -2.703      14
   2  -264.18443    341.381        0.7791        -2.005      19
   3  -264.22156    336.032        0.3747        -0.843      30
   4  -264.22954    334.376        0.0096        -0.024      21

VASP's OSZICAR for Rb3V5O14, on the final 5×3×3 k-mesh:
       N       E                     dE             d eps       ncg     rms          rms(c)
DAV:   1    -0.274925405565E+03   -0.27493E+03   -0.32388E+01  4776   0.723E+01    0.455E+01
DAV:   2    -0.271921434335E+03    0.30040E+01   -0.36938E+01  5008   0.112E+02    0.359E+01
DAV:   3    -0.266102986142E+03    0.58184E+01   -0.13373E+01  4752   0.112E+02    0.211E+01
DAV:   4    -0.264362781515E+03    0.17402E+01   -0.21381E+00  4560   0.276E+01    0.409E+00
DAV:   5    -0.264293224098E+03    0.69557E-01   -0.49003E-01  4704   0.162E+01    0.223E+00
DAV:   6    -0.264227338723E+03    0.65885E-01   -0.10594E-01  4936   0.815E+00    0.475E-01
DAV:   7    -0.264228677295E+03   -0.13386E-02   -0.22325E-02  5016   0.140E+00    0.409E-01
DAV:   8    -0.264229008784E+03   -0.33149E-03   -0.45243E-03  5104   0.599E-01    0.322E-01
DAV:   9    -0.264229276449E+03   -0.26766E-03   -0.15649E-03  4952   0.483E-01    0.343E-01
DAV:  10    -0.264229349630E+03   -0.73182E-04   -0.93993E-04  5104   0.485E-01    0.888E-02
DAV:  11    -0.264229290207E+03    0.59423E-04   -0.30418E-04  5104   0.216E-01    0.348E-02
DAV:  12    -0.264229298332E+03   -0.81249E-05   -0.14650E-04  4104   0.124E-01    0.264E-02
DAV:  13    -0.264229301430E+03   -0.30981E-05   -0.40561E-05  3056   0.674E-02
   1 F= -.26422930E+03 E0= -.26422930E+03  d E =-.117618E-17

KV3O8, as DFT relaxed it:
P21/m; a 4.959, b 8.273, c 7.529, α 90.0, β 97.0, γ 90.0
K 2e 0.046 0.250 0.931
V 4f 0.442 0.552 0.692
V 2e 0.930 0.750 0.582
O 4f 0.687 0.587 0.507
O 2e 0.868 0.250 0.568
O 4f 0.116 0.597 0.744
O 4f 0.574 0.428 0.839
O 2e 0.590 0.750 0.768
K has 10 O at 2.72–3.23 Å; V has 5 O at 1.59–1.98 Å, not counting any longer bonds.

The relaxation of KV3O8 on the coarser k-mesh, printed by the script:
step   energy/eV  volume/Å³  force/(eV/Å)  pressure/GPa  cycles
   1  -264.88178    318.639        0.9167        -3.238      12
   2  -264.91218    312.296         0.936        -2.844      13
   3  -264.98022    303.651        0.0865         0.568      12
   4  -264.98771    307.573        0.0437         -0.03      15
   5  -264.98955    306.583         0.011        -0.082      12

VASP's OSZICAR for KV3O8, on the final 5×3×3 k-mesh:
       N       E                     dE             d eps       ncg     rms          rms(c)
DAV:   1    -0.267737255754E+03   -0.26774E+03   -0.67827E+00  7416   0.470E+01    0.125E+01
DAV:   2    -0.269121889825E+03   -0.13846E+01   -0.95850E+00  7808   0.730E+01    0.191E+01
DAV:   3    -0.265018207963E+03    0.41037E+01   -0.26713E+00  7216   0.534E+01    0.197E+00
DAV:   4    -0.265013634056E+03    0.45739E-02   -0.65835E-01  7792   0.573E+00    0.147E+00
DAV:   5    -0.264991275885E+03    0.22358E-01   -0.51572E-02  7688   0.455E+00    0.657E-01
DAV:   6    -0.264989956709E+03    0.13192E-02   -0.14224E-02  7744   0.174E+00    0.315E-01
DAV:   7    -0.264989459929E+03    0.49678E-03   -0.20660E-03  7808   0.780E-01    0.186E-01
DAV:   8    -0.264989399266E+03    0.60663E-04   -0.49937E-04  7416   0.376E-01    0.130E-01
DAV:   9    -0.264989414216E+03   -0.14950E-04   -0.22074E-04  7296   0.202E-01    0.590E-02
DAV:  10    -0.264989397809E+03    0.16407E-04   -0.20094E-05  4168   0.706E-02    0.417E-02
DAV:  11    -0.264989393941E+03    0.38675E-05   -0.25720E-05  4176   0.590E-02
   1 F= -.26498939E+03 E0= -.26498939E+03  d E =-.516322E-36

K3V5O14, as DFT relaxed it:
P31m; a 8.648, b 8.648, c 4.854, α 90.0, β 90.0, γ 120.0
K 3c 0.611 0.611 0.987
V 2b 0.667 0.333 0.463
V 3c 0.229 0.229 0.476
O 2b 0.667 0.333 0.798
O 3c 0.248 0.248 0.804
O 3c 0.831 0.831 0.404
O 6d 0.293 0.461 0.343
K has 10 O at 2.78–3.27 Å; V has 4 or 5 O at 1.60–1.91 Å, not counting any longer bonds.

The relaxation of K3V5O14 on the coarser k-mesh, printed by the script:
step   energy/eV  volume/Å³  force/(eV/Å)  pressure/GPa  cycles
   1  -240.87678     326.56        0.8248        -2.863      12
   2  -240.90915    320.889        0.7932        -2.275      12
   3  -240.95114    315.077        0.3157        -0.799      12
   4  -240.95739    314.409        0.0096        -0.001      14

VASP's OSZICAR for K3V5O14, on the final 5×3×3 k-mesh:
       N       E                     dE             d eps       ncg     rms          rms(c)
DAV:   1    -0.244693018819E+03   -0.24469E+03   -0.74307E+00  4608   0.665E+01    0.130E+01
DAV:   2    -0.243804259933E+03    0.88876E+00   -0.10509E+01  4752   0.725E+01    0.154E+01
DAV:   3    -0.240996211847E+03    0.28080E+01   -0.29577E+00  4400   0.533E+01    0.246E+00
DAV:   4    -0.240960754581E+03    0.35457E-01   -0.68550E-01  4872   0.865E+00    0.983E-01
DAV:   5    -0.240957265946E+03    0.34886E-02   -0.51494E-02  4824   0.289E+00    0.436E-01
DAV:   6    -0.240957709883E+03   -0.44394E-03   -0.78161E-03  5096   0.114E+00    0.267E-01
DAV:   7    -0.240957629758E+03    0.80125E-04   -0.20296E-03  4808   0.950E-01    0.195E-01
DAV:   8    -0.240957424188E+03    0.20557E-03   -0.73151E-04  4808   0.381E-01    0.990E-02
DAV:   9    -0.240957547866E+03   -0.12368E-03   -0.48881E-04  4704   0.349E-01    0.934E-02
DAV:  10    -0.240957436841E+03    0.11102E-03   -0.96777E-05  4232   0.184E-01    0.320E-02
DAV:  11    -0.240957425377E+03    0.11465E-04   -0.67610E-05  3784   0.109E-01    0.129E-02
DAV:  12    -0.240957424775E+03    0.60214E-06   -0.83534E-06  2392   0.526E-02
   1 F= -.24095742E+03 E0= -.24095742E+03  d E =-.966533E-13

VAgO3, as DFT relaxed it:
Cm; a 17.868, b 3.558, c 7.945, α 90.0, β 104.5, γ 90.0
V 2a 0.679 0.000 0.561
V 2a 0.627 0.500 0.224
V 2a 0.820 0.500 0.436
V 2a 0.869 0.000 0.774
Ag 2a 0.746 0.000 0.041
Ag 2a 0.000 0.000 0.501
Ag 2a 0.547 0.000 0.863
Ag 2a 0.950 0.500 0.133
O 2a 0.847 0.500 0.710
O 2a 0.761 0.500 0.234
O 2a 0.591 0.000 0.594
O 2a 0.877 0.000 0.989
O 2a 0.650 0.000 0.283
O 2a 0.621 0.500 0.009
O 2a 0.689 0.500 0.492
O 2a 0.739 0.000 0.758
O 2a 0.808 0.000 0.498
O 2a 0.534 0.500 0.234
O 2a 0.962 0.000 0.764
O 2a 0.908 0.500 0.405
V has 5 O at 1.66–2.18 Å, not counting any longer bonds; Ag has 4 to 6 O at 2.22–2.48 Å.

The relaxation of VAgO3 on the coarser k-mesh, printed by the script:
step   energy/eV  volume/Å³  force/(eV/Å)  pressure/GPa  cycles
   1   -245.2705    248.927        0.5866        -3.143      11
   2  -245.32402    244.509        0.0504        -0.083      15
   3  -245.32441    244.435        0.0354         0.109      15
   4  -245.32481    244.462         0.005        -0.019      16

VASP's OSZICAR for VAgO3, on the final 7×3×3 k-mesh:
       N       E                     dE             d eps       ncg     rms          rms(c)
DAV:   1    -0.247117344156E+03   -0.24712E+03   -0.65812E+00 14640   0.356E+01    0.111E+01
DAV:   2    -0.250794135008E+03   -0.36768E+01   -0.13450E+01 14808   0.930E+01    0.163E+01
DAV:   3    -0.245502747798E+03    0.52914E+01   -0.33863E+00 14736   0.412E+01    0.429E+00
DAV:   4    -0.245345306244E+03    0.15744E+00   -0.64907E-01 15056   0.100E+01    0.167E+00
DAV:   5    -0.245328924999E+03    0.16381E-01   -0.16411E-01 14720   0.503E+00    0.864E-01
DAV:   6    -0.245324583965E+03    0.43410E-02   -0.43493E-02 14896   0.356E+00    0.508E-01
DAV:   7    -0.245322736810E+03    0.18472E-02   -0.94887E-03 15024   0.144E+00    0.301E-01
DAV:   8    -0.245322597167E+03    0.13964E-03   -0.32018E-03 14832   0.938E-01    0.179E-01
DAV:   9    -0.245322465819E+03    0.13135E-03   -0.77155E-04 14960   0.413E-01    0.114E-01
DAV:  10    -0.245322317064E+03    0.14876E-03   -0.29303E-04 14560   0.333E-01    0.313E-02
DAV:  11    -0.245322320887E+03   -0.38231E-05   -0.12391E-04 13768   0.104E-01    0.135E-02
DAV:  12    -0.245322324705E+03   -0.38174E-05   -0.59777E-06  6616   0.505E-02
   1 F= -.24532232E+03 E0= -.24532232E+03  d E =-.786777E-14

K2V8O21, as DFT relaxed it:
C2/m; a 14.910, b 3.549, c 14.722, α 90.0, β 91.2, γ 90.0
K 4i 0.973 0.500 0.688
V 4i 0.813 0.500 0.928
V 4i 0.910 0.000 0.077
V 4i 0.668 0.500 0.521
V 4i 0.811 0.000 0.272
O 4i 0.714 0.500 0.858
O 4i 0.708 0.000 0.528
O 4i 0.617 0.000 0.950
O 4i 0.543 0.500 0.823
O 4i 0.610 0.500 0.622
O 4i 0.715 0.000 0.316
O 4i 0.661 0.000 0.739
O 4i 0.593 0.500 0.441
O 4i 0.806 0.000 0.966
O 4i 0.610 0.000 0.144
O 2a 0.000 0.000 0.000
K has 9 O at 2.77–2.89 Å; V has 5 O at 1.58–2.09 Å, not counting any longer bonds.

The relaxation of K2V8O21 on the coarser k-mesh, printed by the script:
step   energy/eV  volume/Å³  force/(eV/Å)  pressure/GPa  cycles
   1  -342.81527    396.934        0.9175        -3.325      13
   2  -342.84935    389.041        0.9021        -1.998      13
   3  -342.91046    388.953        0.0906        -0.063      14
   4  -342.91127    389.422        0.0304         -0.03      14

VASP's OSZICAR for K2V8O21, on the final 7×3×2 k-mesh:
       N       E                     dE             d eps       ncg     rms          rms(c)
DAV:   1    -0.346505025722E+03   -0.34651E+03   -0.11089E+01 13152   0.463E+01    0.138E+01
DAV:   2    -0.347818954982E+03   -0.13139E+01   -0.17960E+01 13208   0.735E+01    0.209E+01
DAV:   3    -0.342953677052E+03    0.48653E+01   -0.64483E+00 13360   0.536E+01    0.209E+00
DAV:   4    -0.342962163181E+03   -0.84861E-02   -0.10253E+00 13816   0.689E+00    0.160E+00
DAV:   5    -0.342929049627E+03    0.33114E-01   -0.96738E-02 13296   0.443E+00    0.691E-01
DAV:   6    -0.342930922205E+03   -0.18726E-02   -0.28276E-02 13408   0.191E+00    0.541E-01
DAV:   7    -0.342929729184E+03    0.11930E-02   -0.75844E-03 13536   0.126E+00    0.342E-01
DAV:   8    -0.342929343986E+03    0.38520E-03   -0.19595E-03 13704   0.504E-01    0.210E-01
DAV:   9    -0.342929203805E+03    0.14018E-03   -0.90913E-04 13216   0.378E-01    0.953E-02
DAV:  10    -0.342929163677E+03    0.40127E-04   -0.30107E-04 12440   0.208E-01    0.454E-02
DAV:  11    -0.342929164500E+03   -0.82236E-06   -0.82541E-05 10400   0.951E-02
   1 F= -.34292916E+03 E0= -.34292916E+03  d E =-.294338E-32

Rb2V3O8, as DFT relaxed it:
P4bm; a 8.873, b 8.873, c 5.478, α 90.0, β 90.0, γ 90.0
Rb 4c 0.169 0.669 0.004
V 4c 0.366 0.866 0.526
V 2a 0.500 0.500 0.533
O 2a 0.500 0.500 0.241
O 8d 0.808 0.085 0.636
O 2b 0.500 0.000 0.645
O 4c 0.629 0.129 0.229
Rb has 8 O at 2.81–3.26 Å; V has 4 or 5 O at 1.60–1.95 Å, not counting any longer bonds.

The relaxation of Rb2V3O8 on the coarser k-mesh, printed by the script:
step   energy/eV  volume/Å³  force/(eV/Å)  pressure/GPa  cycles
   1   -318.5406    443.477        0.7909        -2.377      24
   2  -318.57789    434.749        0.7267        -1.621       5
   3  -318.62381    428.804        0.1219         0.077      21
   4  -318.62841    430.499        0.0356         0.033      21
   5  -318.62879    431.332        0.0054        -0.067      24

VASP's OSZICAR for Rb2V3O8, on the final 4×3×3 k-mesh:
       N       E                     dE             d eps       ncg     rms          rms(c)
DAV:   1     0.498012775109E+04    0.49801E+04   -0.98180E+04  5464   0.189E+03
DAV:   2     0.767721638131E+03   -0.42124E+04   -0.40262E+04  8376   0.118E+03
DAV:   3    -0.255152741985E+03   -0.10229E+04   -0.94963E+03  9632   0.688E+02
DAV:   4    -0.456198781811E+03   -0.20105E+03   -0.19613E+03  9504   0.345E+02
DAV:   5    -0.482796896087E+03   -0.26598E+02   -0.26284E+02  9592   0.102E+02
DAV:   6    -0.487330074191E+03   -0.45332E+01   -0.44868E+01  9576   0.345E+01    0.502E+02
DAV:   7    -0.322183701022E+03    0.16515E+03   -0.12705E+02  8968   0.113E+02    0.355E+01
DAV:   8    -0.316122104262E+03    0.60616E+01   -0.65445E+01  9360   0.622E+01    0.328E+01
DAV:   9    -0.317917082924E+03   -0.17950E+01   -0.10006E+01  8928   0.247E+01    0.765E+01
DAV:  10    -0.319573163751E+03   -0.16561E+01   -0.38193E+00  9552   0.307E+01    0.368E+01
DAV:  11    -0.318711005985E+03    0.86216E+00   -0.49332E+00  9608   0.288E+01    0.607E+00
DAV:  12    -0.318609168660E+03    0.10184E+00   -0.96565E-01  9688   0.130E+01    0.158E+01
DAV:  13    -0.318613825261E+03   -0.46566E-02   -0.19225E-01  9752   0.431E+00    0.797E+00
DAV:  14    -0.318620787304E+03   -0.69620E-02   -0.32654E-02  9792   0.151E+00    0.682E+00
DAV:  15    -0.318626606057E+03   -0.58188E-02   -0.15007E-02  9624   0.916E-01    0.186E+00
DAV:  16    -0.318627616367E+03   -0.10103E-02   -0.48916E-03  9784   0.596E-01    0.121E+00
DAV:  17    -0.318628481979E+03   -0.86561E-03   -0.18381E-03  9792   0.353E-01    0.350E-01
DAV:  18    -0.318628728787E+03   -0.24681E-03   -0.70595E-04  9792   0.177E-01    0.114E-01
DAV:  19    -0.318628898771E+03   -0.16998E-03   -0.42163E-04  9096   0.132E-01    0.552E-01
DAV:  20    -0.318628927856E+03   -0.29085E-04   -0.18069E-04  7320   0.909E-02    0.231E-01
DAV:  21    -0.318628914395E+03    0.13461E-04   -0.11875E-04  7416   0.130E-01    0.108E-01
DAV:  22    -0.318628914974E+03   -0.57866E-06   -0.41321E-05  5632   0.524E-02
   1 F= -.31862891E+03 E0= -.31862891E+03  d E =-.420156E-24  mag=     2.0000
